# Thermodynamic integration for S26: Li5H2NO2

Its self-consistent runs, the preliminary ones and those for corrections included. Energies and band edges depend on the cutoff and k-points, and different programs and functionals share no zero
| Program | Functional | Cutoff (eV) | Cell | Å³/atom | k-points | Energy (eV) | Pressure (GPa) | Largest force (eV/Å) |
| --- | --- | --- | --- | --- | --- | --- | --- | --- |
| VASP | r2scan+rvv10 | 600 | Li30O12N6H12 | 7.760 | 13 | −370.83773 | −0.047 | 0.0544 |
| VASP | r2scan+rvv10 | 600 | Li60O24N12H24 | 10.772 | 4 | −693.18808 | −2.291 | 6.2724 |
| VASP | r2scan+rvv10 | 600 | Li60O24N12H24 | 10.619 | 4 | −688.34829 | −1.078 | 4.9246 |
| VASP | r2scan+rvv10 | 600 | Li60O24N12H24 | 8.988 | 4 | −715.15781 | −1.002 | 4.4674 |
| VASP | r2scan+rvv10 | 600 | Li60O24N12H24 | 8.022 | 4 | −734.82924 | −0.525 | 2.2420 |
| VASP | r2scan+rvv10 | 600 | Li60O24N12H24 | 8.873 | 4 | −713.44451 | −1.111 | 6.9630 |
| VASP | r2scan+rvv10 | 600 | Li60O24N12H24 | 8.986 | 4 | −720.79315 | −2.087 | 4.1648 |
| VASP | r2scan+rvv10 | 600 | Li60O24N12H24 | 9.902 | 4 | −706.23000 | −3.807 | 4.9591 |
| VASP | r2scan+rvv10 | 600 | Li60O24N12H24 | 8.976 | 4 | −716.55400 | −1.579 | 5.1730 |
| VASP | r2scan+rvv10 | 600 | Li60O24N12H24 | 11.318 | 4 | −682.83785 | −1.618 | 5.0394 |
| VASP | r2scan+rvv10 | 600 | Li60O24N12H24 | 8.899 | 4 | −720.98644 | −2.104 | 6.2227 |
| VASP | r2scan+rvv10 | 600 | Li60O24N12H24 | 8.273 | 4 | −732.88791 | −0.655 | 3.6971 |
| VASP | r2scan+rvv10 | 600 | Li60O24N12H24 | 8.392 | 4 | −725.65574 | 0.171 | 4.3368 |
| VASP | r2scan+rvv10 | 600 | Li60O24N12H24 | 9.452 | 4 | −709.84936 | −2.854 | 6.1745 |
